# Phonons of SnBr4 in DFT: Ti6Sn2PbBr36

Calculated with VASP (r²SCAN+rVV10) and phonopy.

## The displacements

| Run | Atom | Displacement (Å) | Energy above the undisplaced cell (meV) | Restoring force over displacement (eV/Å²) | Electronic steps |
| --- | --- | --- | --- | --- | --- |
| 1 | Br 1 | 0.0166 0.0112 0.0000 | 1.20 | 5.178 | 14 |
| 2 | Br 1 | −0.0166 0.0112 −0.0000 | 0.12 | 1.142 | 12 |
| 3 | Br 1 | −0.0035 −0.0111 0.0163 | 2.30 | 12.271 | 14 |
| 4 | Br 9 | 0.0166 0.0112 0.0000 | 0.81 | 4.032 | 12 |
| 5 | Br 9 | −0.0166 0.0112 −0.0000 | 0.84 | 4.171 | 14 |
| 6 | Br 9 | −0.0035 −0.0111 0.0163 | 0.99 | 4.114 | 17 |
| 7 | Br 17 | 0.0166 0.0112 0.0000 | 0.50 | 2.429 | 16 |
| 8 | Br 17 | −0.0166 0.0112 −0.0000 | 1.47 | 6.395 | 17 |
| 9 | Br 17 | −0.0035 −0.0111 0.0163 | 1.18 | 6.638 | 15 |
| 10 | Br 25 | 0.0166 0.0112 0.0000 | 2.12 | 11.964 | 14 |
| 11 | Br 25 | −0.0166 0.0112 −0.0000 | 0.81 | 3.070 | 17 |
| 12 | Br 25 | −0.0035 −0.0111 0.0163 | 1.17 | 5.377 | 15 |
| 13 | Sn 33 | 0.0166 0.0112 0.0000 | 3.25 | 15.984 | 14 |
| 14 | Sn 33 | −0.0166 0.0112 −0.0000 | 3.10 | 15.947 | 14 |
| 15 | Sn 33 | −0.0035 −0.0111 0.0163 | 3.06 | 15.489 | 18 |
| 16 | Br 1 | −0.0166 −0.0112 −0.0000 | 0.88 | 5.399 | 18 |
| 17 | Br 1 | 0.0166 −0.0112 0.0000 | 0.33 | 1.139 | 15 |
| 18 | Br 1 | 0.0035 0.0111 −0.0163 | 2.37 | 11.317 | 12 |
| 19 | Br 9 | −0.0166 −0.0112 −0.0000 | 0.82 | 4.174 | 16 |
| 20 | Br 9 | 0.0166 −0.0112 0.0000 | 0.81 | 4.041 | 15 |
| 21 | Br 9 | 0.0035 0.0111 −0.0163 | 0.67 | 4.190 | 16 |
| 22 | Br 17 | −0.0166 −0.0112 −0.0000 | 0.46 | 2.419 | 13 |
| 23 | Br 17 | 0.0166 −0.0112 0.0000 | 1.19 | 6.917 | 16 |
| 24 | Br 17 | 0.0035 0.0111 −0.0163 | 1.39 | 6.267 | 14 |
| 25 | Br 25 | −0.0166 −0.0112 −0.0000 | 2.43 | 10.906 | 20 |
| 26 | Br 25 | 0.0166 −0.0112 0.0000 | 0.43 | 3.164 | 13 |
| 27 | Br 25 | 0.0035 0.0111 −0.0163 | 1.01 | 5.633 | 13 |
| 28 | Sn 33 | −0.0166 −0.0112 −0.0000 | 3.13 | 15.920 | 12 |
| 29 | Sn 33 | 0.0166 −0.0112 0.0000 | 3.11 | 15.195 | 10 |
| 30 | Sn 33 | 0.0035 0.0111 −0.0163 | 3.32 | 16.454 | 12 |

## The run that the report quotes

```
DAV:   6    -0.642356627584E+03   -0.15803E-03   -0.39618E-03   760   0.392E-01    0.667E-02
DAV:   7    -0.642356417061E+03    0.21052E-03   -0.40817E-04   728   0.100E-01    0.574E-02
DAV:   8    -0.642356431594E+03   -0.14533E-04   -0.28059E-04   712   0.671E-02    0.258E-02
DAV:   9    -0.642356303987E+03    0.12761E-03   -0.95591E-05   728   0.543E-02    0.589E-03
DAV:  10    -0.642356271887E+03    0.32100E-04   -0.28081E-06   344   0.236E-02    0.614E-03
DAV:  11    -0.642356281002E+03   -0.91142E-05   -0.18076E-06   288   0.192E-02    0.440E-03
DAV:  12    -0.642356280833E+03    0.16848E-06   -0.15974E-06   288   0.229E-02
   1 F= -.64235628E+03 E0= -.64235628E+03  d E =-.172786E-22
```

```
  FREE ENERGIE OF THE ION-ELECTRON SYSTEM (eV)
  ---------------------------------------------------
  free  energy   TOTEN  =      -642.35628083 eV

  energy  without entropy=     -642.35628083  energy(sigma->0) =     -642.35628083
 POSITION                                       TOTAL-FORCE (eV/Angst)
 -----------------------------------------------------------------------------------
     -9.05835      0.63146      9.50158         0.081600      0.103812     -0.169755
      1.16719      0.63146      9.51767        -0.008758     -0.003730      0.002394
     -4.40077      4.08249      5.63654         0.007512     -0.002009     -0.000911
      5.82476      4.08249      5.65263         0.006759     -0.002553     -0.000900
     -3.32291      6.27061      0.58514         0.004224      0.002177     -0.001381
      6.90262      6.27061      0.60122         0.008532      0.002418     -0.002647
     -7.98048      2.81958      4.45018        -0.009378      0.003038      0.003970
      2.24505      2.81958      4.46627        -0.009362      0.001204      0.002946
     -7.45033      3.98278      8.25462         0.001252     -0.001379     -0.005875
      2.77520      3.98278      8.27071         0.000400      0.001010     -0.007344
     -6.00879      0.53174      6.88350        -0.004449      0.000049      0.009871
      4.21675      0.53174      6.89959        -0.000548     -0.001257      0.010296
     -4.93092      2.91929      1.83209        -0.001142      0.000294      0.010404
      5.29461      2.91929      1.84818        -0.003542      0.001858      0.006859
     -6.37247      6.37032      3.20322        -0.063450      0.005890     -0.098829
      3.85306      6.37032      3.21931         0.000223     -0.000138     -0.009974
      0.68921     -0.58892      5.73732         0.004698     -0.009162      0.004158
      0.68921      6.31315      5.73732         0.003696     -0.004814      0.004337
     -3.92279      2.86211      9.41689        -0.003545     -0.008371     -0.002606
     -3.92279     -4.03995      9.41689        -0.002936     -0.007889     -0.002217
     -2.84493      0.58892      4.36548        -0.001848      0.006627     -0.002495
     -2.84493      7.49098      4.36548        -0.003409      0.008110     -0.002020
      1.76707     10.94202      0.68592         0.022355      0.082530      0.012271
      1.76707      4.03995      0.68592         0.001837      0.004953      0.002375
     -0.84556     -4.05732      7.00117         0.010319     -0.001764      0.001072
     -0.84556      2.84475      7.00117         0.013119      0.001570     -0.002172
     -2.38803      6.29578      8.15303        -0.007484     -0.001179      0.003183
     -2.38803     -0.60628      8.15303        -0.010597      0.000779      0.003147
     -1.31016      4.05732      3.10163        -0.009575     -0.001060      0.002321
     -1.31016     10.95938      3.10163        -0.011224     -0.000857      0.001965
      0.23230      7.50835      1.94977         0.012784     -0.001245     -0.003095
      0.23230      0.60628      1.94977         0.031377     -0.004542     -0.016512
     -7.91652      6.36370      1.27703        -0.069527     -0.184799      0.266808
      2.30555      6.35259      1.30938        -0.002712      0.004034      0.000209
     -3.38341      2.90155      3.74202         0.001602      0.002644     -0.006272
      6.84212      2.90155      3.75811         0.008852     -0.003924     -0.002907
     -4.46127      0.54948      8.79343         0.009776      0.002188     -0.001300
      5.76426      0.54948      8.80952         0.000605      0.003784     -0.000450
     -8.99785      4.00051      6.34469        -0.002196      0.007295     -0.007602
      1.22769      4.00051      6.36078        -0.005839     -0.005593     -0.001322
 -----------------------------------------------------------------------------------
    total drift:                                0.000081      0.001967     -0.003224
```

## Frequencies at the wave vectors that the supercell holds, in THz

(0.500, 0.500, 0.500): 0.71 0.71 0.82 0.82 0.87 0.87 0.88 0.88 1.00 1.00 1.05 1.05 1.10 1.10 1.18 1.18 1.29 1.29 1.31 1.31 1.42 1.42 1.57 1.57 1.90 1.90 2.03 2.03 2.17 2.17 2.19 2.19 2.43 2.43 2.47 2.47 2.50 2.50 2.59 2.59 2.62 2.62 2.62 2.62 6.39 6.39 6.39 6.39 7.94 7.94 7.98 7.98 8.11 8.11 8.14 8.14 8.32 8.32 8.39 8.39

Further known sources of error: the electrons' incomplete convergence; the phonons' missing dipole–dipole term.
